# Powder patterns and thermal motion: K2Na2Ca10Ag3HgCl28, polymorph S56

DFT here is VASP in r²SCAN+rVV10.

The nominal charges in K2Na2Ca10Ag3HgCl28 are K +1, Na +1, Ca +2, Ag +1, Hg +1 and Cl -1.

Conventional cell of polymorph S56 at 300 K, from DFT's static cell and the learned potential's expansion by zero-point and thermal motion together
| Space group | a (Å) | b | c | α (°) | β | γ |
| --- | --- | --- | --- | --- | --- | --- |
| P1 | 6.726 | 7.474 | 24.181 | 89.7 | 89.5 | 89.8 |

Its highest X-ray peaks from 2θ = 3.1° to 70°, simulated for a wavelength of 1.5406 Å and lines 0.12° wide, each given by the reflection that adds the most at its top, and how far the learned potential's own cell would shift that
| h k l | d (Å) | 2θ (°) | Peak's height (highest = 100) | Shift in 2θ (°) |
| --- | --- | --- | --- | --- |
| 0 0 1 | 24.180 | 3.65 | 100 | 0.00 |
| 0 0 2 | 12.090 | 7.31 | 17 | −0.01 |
| 0 1 1 | 7.150 | 12.37 | 5 | −0.01 |
| 1 1 4 | 3.876 | 22.93 | 7 | −0.01 |
| −1 1 4 | 3.842 | 23.13 | 5 | −0.04 |
| −1 2 3 | 3.024 | 29.52 | 5 | −0.04 |

Mean square displacements in S56 at 300 K, in the learned potential (Å²)
| Na | Cl | K | Ca | Ag | Hg |
| --- | --- | --- | --- | --- | --- |
| 0.0311 | 0.0273 | 0.0296 | 0.0175 | 0.0428 | 0.0466 |

Limits and warnings
Texture, absorption, anomalous scattering and diffuse scattering are left out.
The neutron pattern is the nuclei's alone, with no magnetic lines.
Neutrons are strongly absorbed by natural Hg, and that absorption is left out.
In S56 43% of the rms force at 300 K isn't harmonic, so its values at that temperature and above are rough.
For Ag in S56 41% of the rms force isn't harmonic at 100 K, so that element's motion is rough from there.
No separate long-range electric term is added to the phonons, so the splitting of longitudinal from transverse optical modes is missing at Γ and rough near it.


Relaxed in the learned potential, S56 has the same structure as S68, with no atom over 0.01 Å from its counterpart. So the thermal
  motion and expansion here are that one structure's, and can't tell those polymorphs apart.

The expansion behind the warm cell proved to hang on the size of the strains used to find it, so that cell and its lines' angles
  are rough.